# A search for the whole electrode reaction for S8: Fe2CN2O

Its self-consistent runs, the preliminary ones and those for corrections included. Energies and band edges depend on the cutoff and k-points, and different programs and functionals share no zero
| Program | Functional | Cutoff (eV) | Cell | Å³/atom | k-points | Energy (eV) | Pressure (GPa) | Largest force (eV/Å) |
| --- | --- | --- | --- | --- | --- | --- | --- | --- |
| VASP | r2scan+rvv10 (spin) | 500 | N4 | 22.291 | 15 | −36.05273 |  | 0.8849 |
| VASP | r2scan+rvv10 | 600 | N4 | 20.298 | 9 | −36.10098 | 0.019 | 0.0264 |
| VASP | r2scan+rvv10 | 600 | N4 | 20.020 | 9 | −36.10134 | 0.048 | 0.0305 |
| VASP | r2scan+rvv10 | 600 | N4 | 20.020 | 39 | −36.10165 | −0.016 | 0.0299 |
| VASP | r2scan+rvv10 (spin) | 500 | Fe1N1 | 9.249 | 16 | −24.28731 |  | 0.0000 |
| VASP | r2scan+rvv10 (spin) | 600 | Fe1N1 | 9.149 | 47 | −24.37479 | 0.122 | 0.0000 |
| VASP | r2scan+rvv10 (spin) | 600 | Fe1N1 | 9.149 | 47 | −24.37478 | 0.127 | 0.0000 |
| VASP | r2scan+rvv10 (spin) | 500 | Fe1N1 | 9.149 | 84 | −24.30149 |  | 0.0000 |
| VASP | r2scan+rvv10 | 500 | Fe1N1 | 9.149 | 84 | −24.30149 |  | 0.0000 |
| VASP | r2scan+rvv10 (spin) | 500 | Fe2N2 | 9.149 | 144 | −48.42836 |  | 0.0000 |
| VASP | r2scan+rvv10 | 500 | Fe1N1 | 9.149 | 104 | −24.29823 |  | 0.0000 |
| VASP | r2scan+rvv10 (spin) | 500 | Fe2N2 | 9.149 | 144 | −48.59631 |  | 0.0002 |
| VASP | r2scan+rvv10 (spin) | 500 | Fe4N4 | 9.149 | 89 | −97.19384 |  | 0.0000 |
| VASP | r2scan+rvv10 | 500 | Fe1N1 | 9.149 | 119 | −24.29937 |  | 0.0000 |
| VASP | r2scan+rvv10 (spin) | 500 | Fe4N4 | 9.149 | 98 | −97.19507 |  | 0.0007 |
| VASP | r2scan+rvv10 (spin) | 500 | Fe4N4 | 9.149 | 111 | −97.19343 |  | 0.0062 |
| VASP | r2scan+rvv10 | 500 | Fe1N1 | 9.149 | 145 | −24.29866 |  | 0.0000 |
| VASP | r2scan+rvv10 (spin) | 500 | Fe1N1 | 10.441 | 72 | −23.88337 |  | 0.0000 |
| VASP | r2scan+rvv10 (spin) | 500 | Fe2N2 | 10.441 | 100 | −49.00031 |  | 0.0000 |
| VASP | r2scan+rvv10 (spin) | 600 | Fe2N2 | 10.825 | 30 | −49.18834 | −0.010 | 0.0000 |
| VASP | r2scan+rvv10 (spin) | 600 | Fe2N2 | 10.807 | 30 | −49.18868 | 0.009 | 0.0000 |
| VASP | r2scan+rvv10 (spin) | 600 | Fe2N2 | 10.807 | 245 | −49.18965 | 0.109 | 0.0000 |
| VASP | r2scan+rvv10 | 600 | Fe1N1 | 9.149 | 195 | −24.37834 | 0.110 | 0.0000 |
| VASP | r2scan+rvv10 (spin) | 500 | Fe1N1 | 10.808 | 72 | −23.89356 |  | 0.0000 |
| VASP | r2scan+rvv10 (spin) | 500 | Fe2N2 | 10.808 | 100 | −49.03293 |  | 0.0000 |
| VASP | r2scan+rvv10 (spin) | 500 | Fe2N2 | 10.808 | 98 | −48.71783 |  | 1.1766 |
| VASP | r2scan+rvv10 (spin) | 600 | Fe2N2 | 10.903 | 28 | −49.03655 | −0.090 | 0.0397 |
| VASP | r2scan+rvv10 (spin) | 600 | Fe2N2 | 10.903 | 58 | −49.03649 | −0.085 | 0.0393 |
| VASP | r2scan+rvv10 (spin) | 500 | Fe6O8 | 10.751 | 4 | −159.30043 |  | 0.0158 |
| VASP | r2scan+rvv10 (spin) | 600 | Fe6O8 | 10.684 | 8 | −159.68650 | 0.069 | 0.0109 |
| VASP | r2scan+rvv10 | 500 | Fe6O8 | 10.684 | 10 | −150.12414 |  | 0.5144 |
| VASP | r2scan+rvv10 (spin) | 500 | Fe6O8 | 10.684 | 10 | −159.29487 |  | 0.0166 |
| VASP | r2scan+rvv10 (spin) | 500 | Fe6O8 | 10.684 | 18 | −159.90878 |  | 0.4779 |
| VASP | r2scan+rvv10 (spin) | 500 | Fe6O8 | 10.684 | 10 | −160.63191 |  | 0.5366 |
| VASP | r2scan+rvv10 (spin) | 600 | Fe6O8 | 10.342 | 8 | −161.18674 | −0.220 | 0.0021 |
| VASP | r2scan+rvv10 (spin) | 600 | Fe6O8 | 10.342 | 20 | −161.19272 | −0.548 | 0.0293 |
| VASP | r2scan+rvv10 (spin) | 500 | Na2O1 | 13.767 | 10 | −16.54426 |  | 0.0000 |
| VASP | r2scan+rvv10 | 600 | Na2O1 | 13.576 | 8 | −16.54384 | −0.017 | 0.0000 |
| VASP | r2scan+rvv10 | 600 | Na2O1 | 13.576 | 29 | −16.54560 | 0.182 | 0.0000 |
| VASP | r2scan+rvv10 (spin) | 500 | Na2C1N2 | 12.925 | 24 | −37.47117 |  | 0.2446 |
| VASP | r2scan+rvv10 | 600 | Na2C1N2 | 12.456 | 17 | −37.49866 | −0.056 | 0.0199 |
| VASP | r2scan+rvv10 | 600 | Na2C1N2 | 12.456 | 88 | −37.49861 | −0.033 | 0.0200 |
| VASP | r2scan+rvv10 (spin) | 500 | Fe1 | 11.713 | 29 | −15.17447 |  | 0.0000 |
| VASP | r2scan+rvv10 (spin) | 600 | Fe1 | 11.672 | 72 | −15.23763 | 0.053 | 0.0000 |
| VASP | r2scan+rvv10 | 500 | Fe1 | 11.672 | 120 | −13.95783 |  | 0.0000 |
| VASP | r2scan+rvv10 (spin) | 500 | Fe1 | 11.672 | 120 | −15.17976 |  | 0.0000 |
| VASP | r2scan+rvv10 (spin) | 500 | Fe2 | 11.672 | 85 | −28.87365 |  | 0.0000 |
| VASP | r2scan+rvv10 (spin) | 500 | Fe1 | 11.672 | 145 | −15.17790 |  | 0.0000 |
| VASP | r2scan+rvv10 (spin) | 500 | Fe2 | 11.672 | 333 | −29.64446 |  | 0.0000 |
| VASP | r2scan+rvv10 (spin) | 500 | Fe4 | 11.672 | 45 | −59.38090 |  | 0.0000 |
| VASP | r2scan+rvv10 (spin) | 500 | Fe4 | 11.672 | 115 | −59.67445 |  | 0.4763 |
| VASP | r2scan+rvv10 (spin) | 500 | Fe4 | 11.672 | 187 | −60.10320 |  | 0.4591 |
| VASP | r2scan+rvv10 (spin) | 600 | Fe1 | 11.672 | 286 | −15.24284 | −1.454 | 0.0000 |
